# Ordering by a cluster expansion and Monte Carlo: Cs3MgZnNiF9

DFT here is VASP in r²SCAN+rVV10.

## The cells

The lattice of Cs3MgZnNiF9 (F3), in its primitive cell (Å, degrees and fractional coordinates), with the shared sites' fillings Mg 0.333, Ni 0.333, Zn 0.333
P6_3/mmc; a 6.007, b 6.007, c 14.449, α 90.0, β 90.0, γ 120.0
F 0.833 0.666 0.579
F 0.666 0.833 0.079
F 0.525 0.475 0.750
F 0.475 0.525 0.250
F 0.051 0.525 0.250
F 0.525 0.051 0.750
F 0.833 0.167 0.579
F 0.167 0.833 0.421
F 0.167 0.833 0.079
F 0.833 0.167 0.921
F 0.666 0.833 0.421
F 0.833 0.666 0.921
F 0.334 0.167 0.921
F 0.334 0.167 0.579
F 0.167 0.334 0.421
F 0.167 0.334 0.079
F 0.949 0.475 0.750
F 0.475 0.949 0.250
Mg/Ni/Zn 0.667 0.333 0.653
Mg/Ni/Zn 0.333 0.667 0.347
Mg/Ni/Zn 0.000 0.000 0.500
Mg/Ni/Zn 0.667 0.333 0.847
Mg/Ni/Zn 0.333 0.667 0.153
Mg/Ni/Zn 0.000 0.000 0.000
Cs 0.000 0.000 0.750
Cs 0.000 0.000 0.250
Cs 0.667 0.333 0.097
Cs 0.333 0.667 0.903
Cs 0.333 0.667 0.597
Cs 0.667 0.333 0.403

The last line of VASP's OSZICAR on the fine mesh, in eV for the primitive cell
O1, 30 atoms: 1 F= -.34807129E+03 E0= -.34807129E+03  d E =-.635702E-70  mag=     4.0006
O2, 30 atoms: 1 F= -.34806202E+03 E0= -.34806202E+03  d E =-.337764E-64  mag=     3.9998
O3, 30 atoms: 1 F= -.34806189E+03 E0= -.34806189E+03  d E =-.930785E-72  mag=     4.0011
F3-1, 60 atoms: 1 F= -.69611247E+03 E0= -.69611247E+03  d E =-.219391E-30  mag=     7.9994
O5, 30 atoms: 1 F= -.34805463E+03 E0= -.34805463E+03  d E =-.104305E-33  mag=     3.9994
F3-210, 60 atoms: 1 F= -.69609260E+03 E0= -.69609260E+03  d E =-.202405E-13  mag=     7.9991
O7, 30 atoms: 1 F= -.34804080E+03 E0= -.34804080E+03  d E =-.205360E-73  mag=     4.0016
O8, 30 atoms: 1 F= -.34804066E+03 E0= -.34804066E+03  d E =-.981171E-35  mag=     4.0002
O9, 30 atoms: 1 F= -.34803233E+03 E0= -.34803233E+03  d E =-.254380E-98  mag=     4.0000
O10, 30 atoms: 1 F= -.34803139E+03 E0= -.34803139E+03  d E =-.573356E-50  mag=     3.9999
O11, 30 atoms: 1 F= -.34801315E+03 E0= -.34801315E+03  d E =-.639726E-40  mag=     4.0000
F3-750, 60 atoms: 1 F= -.69599701E+03 E0= -.69599701E+03  d E =-.171889E-91  mag=     7.9996
O13, 30 atoms: 1 F= -.34797772E+03 E0= -.34797772E+03  d E =-.117191E-44  mag=     3.9997
O14, 30 atoms: 1 F= -.34797591E+03 E0= -.34797591E+03  d E =-.183054E-24  mag=     4.0002
F3-1210, 60 atoms: 1 F= -.69588738E+03 E0= -.69588738E+03  d E =-.394192E-64  mag=     8.0001

Orderings in DFT, in meV per atom from the lowest. Those without an earlier name are named O with their rank
| Ordering | Atoms | Space group | Volume (Å³/atom) | Gap in r²SCAN+rVV10 (eV) | DFT | Predicted with it left out |
| --- | --- | --- | --- | --- | --- | --- |
| O1 | 30 | P6_3mc | 15.13 | 3.559 | 0.00 | 0.34 |
| O2 | 30 | P-3m1 | 15.09 | 3.478 | 0.31 | 0.12 |
| O3 | 30 | P-6m2 | 15.08 | 3.399 | 0.31 | 0.10 |
| F3-1 | 60 | C2/m | 15.11 | 3.317 | 0.50 | 0.59 |
| O5 | 30 | P3m1 | 15.06 | 3.311 | 0.56 | 0.46 |
| F3-210 | 60 | Cm | 15.13 | 3.365 | 0.83 | 0.88 |
| O7 | 30 | P3m1 | 15.09 | 3.339 | 1.02 | 1.12 |
| O8 | 30 | P3m1 | 15.10 | 3.347 | 1.02 | 1.08 |
| O9 | 30 | P3m1 | 15.10 | 3.474 | 1.30 | 1.17 |
| O10 | 30 | P6_3mc | 15.10 | 3.462 | 1.33 | 1.29 |
| O11 | 30 | P-6m2 | 15.11 | 3.306 | 1.94 | 2.33 |
| F3-750 | 60 | Cm | 15.10 | 2.939 | 2.43 | 2.43 |
| O13 | 30 | P3m1 | 15.09 | 3.004 | 3.12 | 3.21 |
| O14 | 30 | P3m1 | 15.09 | 3.060 | 3.18 | 3.46 |
| F3-1210 | 60 | Cm | 15.12 | 2.852 | 4.25 | 3.76 |

## The lowest new orderings as DFT relaxed them

O1: a 6.013, b 6.013, c 14.498, α 90.0, β 90.0, γ 60.0
F 0.335 0.331 0.577
F 0.665 0.165 0.077
F 0.451 0.524 0.748
F 0.549 0.476 0.248
F 0.975 0.475 0.248
F 0.025 0.951 0.748
F 0.831 0.835 0.577
F 0.172 0.164 0.421
F 0.169 0.165 0.077
F 0.828 0.836 0.921
F 0.664 0.164 0.421
F 0.336 0.328 0.921
F 0.336 0.836 0.921
F 0.335 0.835 0.577
F 0.664 0.672 0.421
F 0.665 0.669 0.077
F 0.025 0.525 0.748
F 0.975 0.049 0.248
Ni 0.167 0.667 0.653
Zn 0.833 0.333 0.349
Mg 0.500 0.000 0.500
Zn 0.167 0.667 0.849
Ni 0.833 0.333 0.153
Mg 0.500 1.000 0.000
Cs 0.500 1.000 0.749
Cs 0.500 0.000 0.249
Cs 0.167 0.667 0.097
Cs 0.833 0.333 0.903
Cs 0.833 0.333 0.597
Cs 0.167 0.667 0.403
Energy 0.00 meV per atom.

O2: a 6.007, b 6.007, c 14.488, α 90.0, β 90.0, γ 60.0
F 0.164 0.672 0.078
F 0.834 0.835 0.578
F 0.048 0.476 0.251
F 0.951 0.525 0.749
F 0.524 0.525 0.749
F 0.475 0.049 0.251
F 0.671 0.165 0.078
F 0.328 0.836 0.922
F 0.330 0.835 0.578
F 0.669 0.166 0.422
F 0.835 0.836 0.922
F 0.165 0.670 0.422
F 0.165 0.166 0.422
F 0.164 0.165 0.078
F 0.835 0.329 0.922
F 0.834 0.331 0.578
F 0.475 0.476 0.251
F 0.524 0.952 0.749
Zn 0.332 0.334 0.151
Zn 0.666 0.668 0.849
Mg 0.999 0.001 0.000
Ni 0.333 0.334 0.347
Ni 0.666 0.667 0.653
Mg 1.000 0.000 0.500
Cs 1.000 0.001 0.252
Cs 0.999 0.000 0.748
Cs 0.333 0.334 0.595
Cs 0.666 0.667 0.405
Cs 0.666 0.667 0.099
Cs 0.333 0.334 0.901
Energy 0.31 meV per atom.

O3: a 6.006, b 6.006, c 14.485, α 90.0, β 90.0, γ 120.0
F 0.670 0.837 0.327
F 0.833 0.167 0.829
F 0.475 0.955 0.500
F 0.523 0.052 1.000
F 0.523 0.477 0.000
F 0.045 0.525 0.500
F 0.162 0.330 0.327
F 0.833 0.671 0.171
F 0.833 0.671 0.829
F 0.163 0.330 0.673
F 0.833 0.167 0.171
F 0.670 0.838 0.673
F 0.163 0.838 0.673
F 0.162 0.837 0.327
F 0.329 0.167 0.171
F 0.329 0.167 0.829
F 0.475 0.525 0.500
F 0.948 0.477 0.000
Zn 0.332 0.668 0.401
Ni 0.664 0.335 0.097
Mg 0.998 0.002 0.249
Zn 0.332 0.668 0.599
Ni 0.665 0.336 0.903
Mg 0.998 0.002 0.751
Cs 0.998 0.002 0.500
Cs 0.998 0.002 0.000
Cs 0.332 0.669 0.847
Cs 0.665 0.335 0.654
Cs 0.665 0.335 0.346
Cs 0.331 0.668 0.153
Energy 0.31 meV per atom.

O5: a 6.008, b 6.008, c 14.450, α 90.0, β 90.0, γ 120.0
F 0.164 0.329 0.422
F 0.830 0.163 0.922
F 0.049 0.521 0.253
F 0.949 0.471 0.751
F 0.522 0.471 0.751
F 0.472 0.944 0.253
F 0.664 0.828 0.422
F 0.326 0.159 0.577
F 0.332 0.163 0.922
F 0.663 0.828 0.080
F 0.834 0.159 0.577
F 0.165 0.331 0.080
F 0.165 0.828 0.080
F 0.164 0.828 0.422
F 0.834 0.667 0.577
F 0.830 0.661 0.922
F 0.472 0.521 0.253
F 0.522 0.044 0.751
Mg 0.331 0.662 0.350
Zn 0.664 0.328 0.650
Mg 0.998 0.995 0.498
Ni 0.331 0.662 0.157
Ni 0.664 0.329 0.846
Zn 0.998 0.996 0.001
Cs 0.998 0.995 0.248
Cs 0.998 0.995 0.752
Cs 0.331 0.662 0.906
Cs 0.664 0.329 0.097
Cs 0.664 0.329 0.403
Cs 0.331 0.662 0.599
Energy 0.56 meV per atom.

O7: a 6.014, b 6.013, c 14.461, α 90.0, β 90.0, γ 120.0
F 0.166 0.333 0.421
F 0.832 0.161 0.922
F 0.048 0.520 0.252
F 0.947 0.470 0.751
F 0.523 0.470 0.751
F 0.473 0.945 0.252
F 0.660 0.827 0.421
F 0.332 0.163 0.580
F 0.328 0.161 0.922
F 0.669 0.831 0.078
F 0.830 0.163 0.580
F 0.162 0.323 0.078
F 0.162 0.831 0.078
F 0.166 0.827 0.421
F 0.830 0.661 0.579
F 0.832 0.665 0.922
F 0.473 0.520 0.252
F 0.523 0.046 0.751
Mg 0.331 0.662 0.347
Ni 0.664 0.329 0.655
Zn 0.998 0.995 0.499
Zn 0.331 0.662 0.151
Ni 0.664 0.329 0.848
Mg 0.998 0.995 1.000
Cs 0.998 0.995 0.251
Cs 0.998 0.995 0.750
Cs 0.331 0.662 0.904
Cs 0.664 0.328 0.098
Cs 0.664 0.329 0.406
Cs 0.331 0.662 0.598
Energy 1.02 meV per atom.

O8: a 6.014, b 6.013, c 14.465, α 90.0, β 90.0, γ 120.0
F 0.164 0.329 0.422
F 0.833 0.161 0.923
F 0.048 0.521 0.247
F 0.947 0.470 0.752
F 0.523 0.470 0.752
F 0.473 0.946 0.247
F 0.665 0.829 0.422
F 0.333 0.163 0.580
F 0.328 0.161 0.923
F 0.665 0.829 0.079
F 0.830 0.163 0.580
F 0.164 0.329 0.079
F 0.164 0.829 0.079
F 0.164 0.829 0.422
F 0.830 0.660 0.580
F 0.833 0.665 0.923
F 0.473 0.521 0.247
F 0.523 0.046 0.752
Zn 0.331 0.662 0.347
Ni 0.664 0.329 0.656
Zn 0.998 0.996 0.502
Mg 0.331 0.662 0.151
Ni 0.664 0.329 0.849
Mg 0.998 0.996 0.002
Cs 0.998 0.996 0.251
Cs 0.998 0.996 0.751
Cs 0.331 0.662 0.903
Cs 0.664 0.329 0.096
Cs 0.665 0.329 0.403
Cs 0.331 0.662 0.597
Energy 1.02 meV per atom.

O9: a 6.015, b 6.014, c 14.461, α 90.0, β 90.0, γ 120.0
F 0.164 0.328 0.423
F 0.832 0.161 0.922
F 0.047 0.520 0.249
F 0.946 0.469 0.750
F 0.524 0.469 0.750
F 0.473 0.947 0.249
F 0.665 0.829 0.423
F 0.336 0.164 0.581
F 0.328 0.161 0.922
F 0.667 0.830 0.078
F 0.829 0.164 0.581
F 0.163 0.326 0.078
F 0.163 0.830 0.078
F 0.164 0.829 0.423
F 0.829 0.657 0.581
F 0.832 0.665 0.922
F 0.473 0.520 0.249
F 0.524 0.047 0.750
Zn 0.331 0.662 0.349
Mg 0.664 0.329 0.654
Zn 0.998 0.995 0.504
Ni 0.331 0.662 0.153
Ni 0.664 0.329 0.847
Mg 0.998 0.995 0.000
Cs 0.998 0.995 0.250
Cs 0.998 0.995 0.752
Cs 0.331 0.662 0.904
Cs 0.664 0.329 0.095
Cs 0.664 0.329 0.402
Cs 0.331 0.662 0.598
Energy 1.30 meV per atom.

O10: a 6.022, b 6.022, c 14.433, α 90.0, β 90.0, γ 60.0
F 0.333 0.335 0.577
F 0.667 0.167 0.077
F 0.448 0.526 0.750
F 0.552 0.474 0.250
F 0.974 0.474 0.250
F 0.026 0.948 0.750
F 0.835 0.833 0.577
F 0.163 0.169 0.419
F 0.165 0.167 0.077
F 0.837 0.831 0.919
F 0.668 0.169 0.419
F 0.332 0.337 0.919
F 0.332 0.831 0.919
F 0.333 0.833 0.577
F 0.668 0.663 0.419
F 0.667 0.665 0.077
F 0.026 0.526 0.750
F 0.974 0.052 0.250
Ni 0.167 0.667 0.654
Mg 0.833 0.334 0.347
Zn 0.500 0.000 0.498
Mg 0.167 0.666 0.847
Ni 0.833 0.333 0.154
Zn 0.500 1.000 0.998
Cs 0.500 1.000 0.748
Cs 0.500 0.000 0.248
Cs 0.167 0.667 0.098
Cs 0.833 0.333 0.904
Cs 0.833 0.333 0.598
Cs 0.167 0.667 0.404
Energy 1.33 meV per atom.

O11: a 6.023, b 6.023, c 14.434, α 90.0, β 90.0, γ 120.0
F 0.663 0.835 0.328
F 0.829 0.171 0.830
F 0.473 0.951 0.500
F 0.525 0.056 0.000
F 0.525 0.475 0.000
F 0.049 0.527 0.500
F 0.165 0.336 0.328
F 0.829 0.664 0.170
F 0.829 0.664 0.830
F 0.165 0.337 0.672
F 0.829 0.171 0.170
F 0.664 0.835 0.672
F 0.165 0.835 0.672
F 0.165 0.835 0.328
F 0.336 0.171 0.170
F 0.336 0.171 0.830
F 0.473 0.527 0.500
F 0.944 0.475 1.000
Ni 0.331 0.669 0.404
Mg 0.665 0.335 0.097
Zn 0.998 0.002 0.248
Ni 0.331 0.669 0.596
Mg 0.665 0.335 0.903
Zn 0.998 0.002 0.752
Cs 0.998 0.002 0.500
Cs 0.998 0.002 0.000
Cs 0.332 0.669 0.847
Cs 0.665 0.335 0.653
Cs 0.665 0.335 0.347
Cs 0.331 0.668 0.153
Energy 1.94 meV per atom.

O13: a 6.013, b 6.012, c 14.460, α 90.0, β 90.0, γ 120.0
F 0.164 0.328 0.422
F 0.832 0.161 0.923
F 0.048 0.520 0.253
F 0.949 0.471 0.749
F 0.522 0.471 0.749
F 0.472 0.945 0.253
F 0.665 0.829 0.422
F 0.328 0.160 0.578
F 0.328 0.161 0.923
F 0.666 0.830 0.078
F 0.832 0.160 0.578
F 0.163 0.326 0.078
F 0.163 0.830 0.078
F 0.164 0.829 0.422
F 0.832 0.665 0.578
F 0.832 0.665 0.923
F 0.472 0.520 0.253
F 0.522 0.044 0.749
Mg 0.331 0.662 0.350
Ni 0.664 0.329 0.653
Mg 0.998 0.995 0.499
Zn 0.331 0.662 0.153
Zn 0.664 0.329 0.849
Ni 0.998 0.996 0.001
Cs 0.998 0.995 0.250
Cs 0.998 0.995 0.750
Cs 0.331 0.662 0.904
Cs 0.664 0.329 0.099
Cs 0.664 0.328 0.406
Cs 0.331 0.662 0.598
Energy 3.12 meV per atom.

O14: a 6.013, b 6.012, c 14.458, α 90.0, β 90.0, γ 120.0
F 0.162 0.323 0.424
F 0.830 0.163 0.921
F 0.045 0.519 0.251
F 0.945 0.469 0.752
F 0.524 0.469 0.752
F 0.474 0.948 0.251
F 0.670 0.831 0.424
F 0.329 0.161 0.580
F 0.333 0.163 0.921
F 0.668 0.830 0.077
F 0.832 0.161 0.580
F 0.163 0.325 0.077
F 0.163 0.830 0.077
F 0.162 0.831 0.424
F 0.832 0.664 0.579
F 0.830 0.660 0.921
F 0.474 0.519 0.251
F 0.524 0.047 0.752
Zn 0.331 0.662 0.351
Ni 0.664 0.329 0.655
Mg 0.998 0.995 0.502
Zn 0.331 0.662 0.152
Mg 0.664 0.329 0.848
Ni 0.998 0.996 0.998
Cs 0.998 0.995 0.249
Cs 0.998 0.995 0.750
Cs 0.331 0.662 0.904
Cs 0.664 0.329 0.097
Cs 0.664 0.328 0.405
Cs 0.331 0.662 0.599
Energy 3.18 meV per atom.

## Every temperature

Canonical Monte Carlo (mchammer), cooling 16 boxes of 6×12×4 cells with 1728 shared sites, for about 196 kept sweeps at each temperature. Energies are from the lowest ordering in DFT, and ± is the standard error over the boxes. Vibrations are left out. The random limit has 3.12 meV per atom (± 0.29 over refits, for its height over the lowest ordering's fitted energy), and an entropy of 0.2197 k per atom, from which the rest is integrated. Its error grows on cooling, and can take it below zero
| T (K) | Energy (meV/atom) | Heat capacity (k per shared site) | Entropy (k/atom) | Free energy (meV/atom) |
| --- | --- | --- | --- | --- |
| 40000 | 3.13 ± 0.00 | 0.000 ± 0.000 | 0.2197 | −754.24 |
| 16000 | 3.09 ± 0.00 | 0.000 ± 0.000 | 0.2197 | −299.83 |
| 9000 | 3.04 ± 0.00 | 0.001 ± 0.000 | 0.2196 | −167.32 |
| 6000 | 2.97 ± 0.00 | 0.002 ± 0.000 | 0.2195 | −110.54 |
| 4000 | 2.88 ± 0.00 | 0.004 ± 0.000 | 0.2193 | −72.72 |
| 3000 | 2.79 ± 0.00 | 0.007 ± 0.000 | 0.2190 | −53.83 |
| 2400 | 2.70 ± 0.00 | 0.011 ± 0.000 | 0.2186 | −42.52 |
| 2000 | 2.61 ± 0.00 | 0.015 ± 0.000 | 0.2181 | −34.99 |
| 1700 | 2.51 ± 0.00 | 0.021 ± 0.000 | 0.2175 | −29.36 |
| 1450 | 2.41 ± 0.00 | 0.027 ± 0.001 | 0.2168 | −24.68 |
| 1200 | 2.26 ± 0.00 | 0.040 ± 0.001 | 0.2155 | −20.02 |
| 1050 | 2.15 ± 0.00 | 0.049 ± 0.001 | 0.2143 | −17.24 |
| 900 | 2.00 ± 0.00 | 0.064 ± 0.002 | 0.2126 | −14.48 |
| 780 | 1.86 ± 0.00 | 0.081 ± 0.002 | 0.2105 | −12.29 |
| 680 | 1.70 ± 0.00 | 0.095 ± 0.003 | 0.2080 | −10.49 |
| 600 | 1.57 ± 0.00 | 0.113 ± 0.003 | 0.2056 | −9.06 |
| 520 | 1.41 ± 0.00 | 0.125 ± 0.003 | 0.2022 | −7.66 |
| 450 | 1.25 ± 0.00 | 0.135 ± 0.003 | 0.1984 | −6.45 |
| 390 | 1.11 ± 0.00 | 0.128 ± 0.003 | 0.1946 | −5.43 |
| 340 | 1.00 ± 0.00 | 0.127 ± 0.003 | 0.1910 | −4.60 |
| 300 | 0.91 ± 0.00 | 0.117 ± 0.003 | 0.1878 | −3.94 |
| 260 | 0.83 ± 0.00 | 0.111 ± 0.003 | 0.1845 | −3.30 |
| 225 | 0.77 ± 0.00 | 0.098 ± 0.002 | 0.1815 | −2.75 |
| 195 | 0.72 ± 0.00 | 0.092 ± 0.002 | 0.1788 | −2.28 |
| 170 | 0.68 ± 0.00 | 0.094 ± 0.003 | 0.1762 | −1.90 |
| 145 | 0.64 ± 0.00 | 0.106 ± 0.004 | 0.1731 | −1.53 |
| 125 | 0.60 ± 0.00 | 0.118 ± 0.004 | 0.1696 | −1.23 |
| 105 | 0.55 ± 0.00 | 0.151 ± 0.003 | 0.1648 | −0.94 |
| 90 | 0.51 ± 0.00 | 0.180 ± 0.006 | 0.1596 | −0.73 |
| 75 | 0.45 ± 0.00 | 0.212 ± 0.006 | 0.1523 | −0.53 |
| 62 | 0.40 ± 0.00 | 0.254 ± 0.010 | 0.1428 | −0.36 |
| 50 | 0.34 ± 0.00 | 0.316 ± 0.012 | 0.1300 | −0.22 |
| 40 | 0.27 ± 0.00 | 0.463 ± 0.033 | 0.1127 | −0.12 |

Order of Mg/Ni/Zn in those boxes. α is the Warren–Cowley parameter of a shell, with its number of neighbours: negative where unlike neighbours are commoner than by chance. The strongest wave's share of the occupations' variance, and the correlation beyond a quarter of the box along each axis (a root mean square), are near 0 without long-range order. Both leave out the order that comes from each element's preference for kinds of site, which the next table has, so they are also 0 in a crystal that is fully ordered in that way
| T (K) | α at 2.80 Å (0.667) | α at 4.11 Å (4) | α at 5.62 Å (2) | α at 6.01 Å (6) | α at 6.10 Å (4) | Strongest wave | Far along a | Far along b | Far along c |
| --- | --- | --- | --- | --- | --- | --- | --- | --- | --- |
| 40000 | 0.001 | 0.000 | 0.000 | 0.000 | 0.000 | 0.013 | 0.02 | 0.02 | 0.02 |
| 16000 | −0.002 | −0.001 | −0.002 | −0.001 | −0.001 | 0.013 | 0.02 | 0.02 | 0.02 |
| 9000 | −0.002 | −0.003 | −0.001 | 0.000 | −0.002 | 0.014 | 0.02 | 0.02 | 0.02 |
| 6000 | −0.003 | −0.003 | 0.000 | 0.001 | −0.001 | 0.013 | 0.02 | 0.02 | 0.02 |
| 4000 | −0.003 | −0.004 | −0.001 | 0.002 | −0.002 | 0.013 | 0.02 | 0.02 | 0.02 |
| 3000 | −0.007 | −0.006 | 0.000 | 0.003 | −0.004 | 0.013 | 0.02 | 0.02 | 0.02 |
| 2400 | −0.008 | −0.009 | 0.000 | 0.004 | −0.005 | 0.013 | 0.02 | 0.02 | 0.02 |
| 2000 | −0.005 | −0.011 | 0.000 | 0.007 | −0.008 | 0.013 | 0.02 | 0.02 | 0.02 |
| 1700 | −0.008 | −0.015 | 0.002 | 0.010 | −0.010 | 0.013 | 0.02 | 0.02 | 0.02 |
| 1450 | −0.008 | −0.019 | 0.002 | 0.013 | −0.014 | 0.013 | 0.02 | 0.02 | 0.02 |
| 1200 | −0.008 | −0.026 | 0.005 | 0.020 | −0.020 | 0.013 | 0.02 | 0.02 | 0.02 |
| 1050 | −0.008 | −0.031 | 0.008 | 0.025 | −0.025 | 0.013 | 0.02 | 0.02 | 0.02 |
| 900 | −0.008 | −0.039 | 0.009 | 0.033 | −0.034 | 0.013 | 0.02 | 0.02 | 0.02 |
| 780 | −0.006 | −0.048 | 0.014 | 0.041 | −0.042 | 0.013 | 0.02 | 0.02 | 0.02 |
| 680 | −0.004 | −0.060 | 0.018 | 0.051 | −0.052 | 0.013 | 0.02 | 0.02 | 0.02 |
| 600 | −0.004 | −0.069 | 0.022 | 0.062 | −0.062 | 0.013 | 0.02 | 0.02 | 0.02 |
| 520 | −0.002 | −0.082 | 0.027 | 0.075 | −0.076 | 0.013 | 0.02 | 0.02 | 0.02 |
| 450 | −0.003 | −0.096 | 0.032 | 0.090 | −0.090 | 0.013 | 0.02 | 0.02 | 0.02 |
| 390 | 0.001 | −0.110 | 0.037 | 0.103 | −0.103 | 0.013 | 0.02 | 0.02 | 0.02 |
| 340 | −0.004 | −0.121 | 0.041 | 0.115 | −0.115 | 0.013 | 0.02 | 0.02 | 0.02 |
| 300 | −0.002 | −0.130 | 0.045 | 0.125 | −0.125 | 0.013 | 0.02 | 0.02 | 0.02 |
| 260 | −0.008 | −0.140 | 0.047 | 0.135 | −0.135 | 0.013 | 0.02 | 0.02 | 0.02 |
| 225 | −0.014 | −0.151 | 0.049 | 0.145 | −0.145 | 0.013 | 0.02 | 0.02 | 0.02 |
| 195 | −0.019 | −0.161 | 0.050 | 0.155 | −0.153 | 0.013 | 0.02 | 0.02 | 0.02 |
| 170 | −0.027 | −0.171 | 0.050 | 0.166 | −0.162 | 0.013 | 0.02 | 0.02 | 0.02 |
| 145 | −0.039 | −0.183 | 0.052 | 0.177 | −0.172 | 0.012 | 0.02 | 0.02 | 0.02 |
| 125 | −0.049 | −0.199 | 0.054 | 0.193 | −0.185 | 0.012 | 0.02 | 0.02 | 0.02 |
| 105 | −0.063 | −0.221 | 0.056 | 0.214 | −0.203 | 0.012 | 0.02 | 0.02 | 0.02 |
| 90 | −0.081 | −0.242 | 0.059 | 0.236 | −0.220 | 0.012 | 0.02 | 0.02 | 0.02 |
| 75 | −0.104 | −0.270 | 0.061 | 0.267 | −0.244 | 0.013 | 0.02 | 0.02 | 0.02 |
| 62 | −0.132 | −0.304 | 0.060 | 0.304 | −0.272 | 0.013 | 0.02 | 0.02 | 0.02 |
| 50 | −0.179 | −0.341 | 0.052 | 0.353 | −0.306 | 0.014 | 0.02 | 0.02 | 0.02 |
| 40 | −0.239 | −0.381 | 0.020 | 0.422 | −0.346 | 0.023 | 0.03 | 0.02 | 0.03 |

The three sizes side by side, as 4×4×2 / 6×6×4 / 6×12×4 cells, with about 2667 / 672 / 196 kept sweeps at each temperature. A larger box whose energy stays above a smaller one's may have fallen out of equilibrium, and its entropy is then too high
| T (K) | Energy (meV/atom) | Heat capacity (k per shared site) | Strongest wave of Mg/Ni/Zn |
| --- | --- | --- | --- |
| 40000 | 3.12 / 3.13 / 3.13 | 0.00 / 0.00 / 0.00 | 0.10 / 0.03 / 0.01 |
| 16000 | 3.08 / 3.09 / 3.09 | 0.00 / 0.00 / 0.00 | 0.10 / 0.03 / 0.01 |
| 9000 | 3.03 / 3.03 / 3.04 | 0.00 / 0.00 / 0.00 | 0.10 / 0.03 / 0.01 |
| 6000 | 2.97 / 2.97 / 2.97 | 0.00 / 0.00 / 0.00 | 0.10 / 0.03 / 0.01 |
| 4000 | 2.88 / 2.88 / 2.88 | 0.00 / 0.00 / 0.00 | 0.10 / 0.03 / 0.01 |
| 3000 | 2.79 / 2.78 / 2.79 | 0.01 / 0.01 / 0.01 | 0.10 / 0.03 / 0.01 |
| 2400 | 2.70 / 2.70 / 2.70 | 0.01 / 0.01 / 0.01 | 0.10 / 0.03 / 0.01 |
| 2000 | 2.60 / 2.61 / 2.61 | 0.02 / 0.02 / 0.02 | 0.09 / 0.03 / 0.01 |
| 1700 | 2.51 / 2.51 / 2.51 | 0.02 / 0.02 / 0.02 | 0.09 / 0.03 / 0.01 |
| 1450 | 2.40 / 2.41 / 2.41 | 0.03 / 0.03 / 0.03 | 0.09 / 0.03 / 0.01 |
| 1200 | 2.26 / 2.26 / 2.26 | 0.04 / 0.04 / 0.04 | 0.09 / 0.02 / 0.01 |
| 1050 | 2.14 / 2.15 / 2.15 | 0.05 / 0.05 / 0.05 | 0.09 / 0.02 / 0.01 |
| 900 | 1.99 / 2.00 / 2.00 | 0.06 / 0.06 / 0.06 | 0.09 / 0.02 / 0.01 |
| 780 | 1.85 / 1.86 / 1.86 | 0.08 / 0.08 / 0.08 | 0.09 / 0.02 / 0.01 |
| 680 | 1.69 / 1.70 / 1.70 | 0.09 / 0.09 / 0.09 | 0.09 / 0.02 / 0.01 |
| 600 | 1.56 / 1.56 / 1.57 | 0.11 / 0.11 / 0.11 | 0.09 / 0.02 / 0.01 |
| 520 | 1.40 / 1.41 / 1.41 | 0.12 / 0.12 / 0.12 | 0.09 / 0.02 / 0.01 |
| 450 | 1.25 / 1.25 / 1.25 | 0.13 / 0.14 / 0.13 | 0.09 / 0.02 / 0.01 |
| 390 | 1.11 / 1.11 / 1.11 | 0.13 / 0.13 / 0.13 | 0.09 / 0.02 / 0.01 |
| 340 | 0.99 / 1.00 / 1.00 | 0.13 / 0.13 / 0.13 | 0.09 / 0.02 / 0.01 |
| 300 | 0.91 / 0.91 / 0.91 | 0.12 / 0.12 / 0.12 | 0.09 / 0.02 / 0.01 |
| 260 | 0.83 / 0.83 / 0.83 | 0.11 / 0.11 / 0.11 | 0.09 / 0.02 / 0.01 |
| 225 | 0.76 / 0.77 / 0.77 | 0.10 / 0.09 / 0.10 | 0.09 / 0.02 / 0.01 |
| 195 | 0.72 / 0.72 / 0.72 | 0.09 / 0.10 / 0.09 | 0.09 / 0.02 / 0.01 |
| 170 | 0.68 / 0.68 / 0.68 | 0.09 / 0.09 / 0.09 | 0.09 / 0.02 / 0.01 |
| 145 | 0.63 / 0.64 / 0.64 | 0.11 / 0.11 / 0.11 | 0.08 / 0.02 / 0.01 |
| 125 | 0.59 / 0.60 / 0.60 | 0.13 / 0.12 / 0.12 | 0.08 / 0.02 / 0.01 |
| 105 | 0.55 / 0.55 / 0.55 | 0.15 / 0.16 / 0.15 | 0.08 / 0.02 / 0.01 |
| 90 | 0.50 / 0.51 / 0.51 | 0.18 / 0.18 / 0.18 | 0.08 / 0.02 / 0.01 |
| 75 | 0.45 / 0.45 / 0.45 | 0.22 / 0.23 / 0.21 | 0.08 / 0.02 / 0.01 |
| 62 | 0.40 / 0.40 / 0.40 | 0.27 / 0.27 / 0.25 | 0.08 / 0.02 / 0.01 |
| 50 | 0.33 / 0.34 / 0.34 | 0.35 / 0.32 / 0.32 | 0.08 / 0.03 / 0.01 |
| 40 | 0.26 / 0.27 / 0.27 | 0.57 / 0.45 / 0.46 | 0.10 / 0.04 / 0.02 |
